# A pull to the peak of the stress for S1: Rb3Cu2SeBr3

Its self-consistent runs, the preliminary ones and those for corrections included. Energies and band edges depend on the cutoff and k-points, and different programs and functionals share no zero. A gap that is reported also takes in k-points off these meshes
| Program | Functional | Cutoff (eV) | Cell | Å³/atom | k-points | Energy (eV) | Band edges on its mesh (eV) | Pressure (GPa) | Largest force (eV/Å) |
| --- | --- | --- | --- | --- | --- | --- | --- | --- | --- |
| Our DFT code | r2scan+rvv10 | 500 | Rb12Cu8Se4Br12 | 32.805 | 8 | −147812.71737 | 4.4159 5.4840 | −0.000 | 0.0059 |
| Our DFT code | r2scan+rvv10 | 500 | Rb12Cu8Se4Br12 | 32.805 | 15 | −147812.72137 | 4.4563 5.4834 | −0.003 | 0.0063 |
| Our DFT code | r2scan+rvv10 | 500 | Rb12Cu8Se4Br12 | 32.948 | 9 | −147812.70692 | 4.4340 5.4745 | −0.078 | 0.0007 |
| Our DFT code | r2scan+rvv10 | 500 | Rb12Cu8Se4Br12 | 33.278 | 9 | −147812.69944 | 4.3310 5.3668 | −0.254 | 0.0020 |
| Our DFT code | r2scan+rvv10 | 500 | Rb12Cu8Se4Br12 | 33.278 | 9 | −147812.70202 | 4.3731 5.4130 | −0.250 | 0.0016 |
| Our DFT code | r2scan+rvv10 | 500 | Rb12Cu8Se4Br12 | 32.946 | 9 | −147812.69764 | 4.4144 5.4459 | −0.105 | 0.0021 |
| Our DFT code | r2scan+rvv10 | 500 | Rb12Cu8Se4Br12 | 33.037 | 9 | −147812.70781 | 4.4199 5.4612 | −0.124 | 0.0004 |
| Our DFT code | r2scan+rvv10 | 500 | Rb12Cu8Se4Br12 | 33.722 | 9 | −147812.52438 | 4.2490 5.4089 | −0.412 | 0.0002 |
| Our DFT code | r2scan+rvv10 | 500 | Rb12Cu8Se4Br12 | 33.739 | 9 | −147812.52471 | 4.2410 5.3985 | −0.417 | 0.0009 |
| Our DFT code | r2scan+rvv10 | 500 | Rb12Cu8Se4Br12 | 34.650 | 9 | −147812.03820 | 4.0028 5.3020 | −0.663 | 0.0013 |
| Our DFT code | r2scan+rvv10 | 500 | Rb12Cu8Se4Br12 | 34.684 | 9 | −147812.03866 | 3.9886 5.2822 | −0.676 | 0.0014 |
| Our DFT code | r2scan+rvv10 | 500 | Rb12Cu8Se4Br12 | 35.604 | 9 | −147811.38982 | 3.7366 5.1320 | −0.793 | 0.0001 |
| Our DFT code | r2scan+rvv10 | 500 | Rb12Cu8Se4Br12 | 35.569 | 9 | −147811.40207 | 3.6930 5.0537 | −0.773 | 0.0008 |
| Our DFT code | r2scan+rvv10 | 500 | Rb12Cu8Se4Br12 | 35.507 | 9 | −147811.40257 | 3.6942 5.0478 | −0.750 | 0.0021 |
| Our DFT code | r2scan+rvv10 | 500 | Rb12Cu8Se4Br12 | 35.514 | 9 | −147811.40292 | 3.6991 5.0591 | −0.754 | 0.0016 |
| Our DFT code | r2scan+rvv10 | 500 | Rb12Cu8Se4Br12 | 36.312 | 9 | −147810.81839 | 3.4446 4.8191 | −0.745 | 0.0008 |
| Our DFT code | r2scan+rvv10 | 500 | Rb12Cu8Se4Br12 | 36.097 | 9 | −147810.82786 | 3.4808 4.8722 | −0.648 | 0.0007 |
| Our DFT code | r2scan+rvv10 | 500 | Rb12Cu8Se4Br12 | 36.016 | 9 | −147810.82828 | 3.4932 4.8869 | −0.612 | 0.0006 |
| Our DFT code | r2scan+rvv10 | 500 | Rb12Cu8Se4Br12 | 35.103 | 9 | −147811.72957 | 3.8434 5.1772 | −0.737 | 0.0015 |
| Our DFT code | r2scan+rvv10 | 500 | Rb12Cu8Se4Br12 | 35.125 | 9 | −147811.72975 | 3.8366 5.1687 | −0.750 | 0.0005 |
| Our DFT code | r2scan+rvv10 | 500 | Rb12Cu8Se4Br12 | 35.771 | 9 | −147811.09923 | 3.5928 4.9747 | −0.675 | 0.0005 |
| Our DFT code | r2scan+rvv10 | 500 | Rb12Cu8Se4Br12 | 35.644 | 9 | −147811.24670 | 3.6457 5.0177 | −0.713 | 0.0018 |
